# Phonons of Se in DFT: KSe5Br3N4O3

Calculated with VASP (r²SCAN+rVV10) and phonopy.

## The displacements

| Run | Atom | Displacement (Å) | Energy above the undisplaced cell (meV) | Restoring force over displacement (eV/Å²) | Electronic steps |
| --- | --- | --- | --- | --- | --- |
| 1 | Se 1 | 0.0000 0.0000 0.0200 | 1.59 | 7.943 | 8 |
| 2 | Se 1 | −0.0038 −0.0196 0.0000 | 0.79 | 3.815 | 8 |
| 3 | Se 1 | 0.0151 −0.0131 0.0000 | 1.01 | 6.022 | 8 |
| 4 | Se 1 | 0.0000 0.0000 −0.0200 | 1.59 | 7.940 | 8 |
| 5 | Se 1 | 0.0038 0.0196 0.0000 | 0.73 | 3.814 | 8 |
| 6 | Se 1 | −0.0151 0.0131 0.0000 | 1.42 | 6.160 | 8 |

## The run that the report quotes

```
DAV:   2    -0.594941011810E+03   -0.19155E-01   -0.16243E-01  3184   0.845E-01    0.780E-01
DAV:   3    -0.594942487502E+03   -0.14757E-02   -0.36473E-02  3260   0.491E-01    0.125E-01
DAV:   4    -0.594941966597E+03    0.52091E-03   -0.63735E-03  3088   0.172E-01    0.698E-02
DAV:   5    -0.594942046637E+03   -0.80040E-04   -0.50386E-04  3548   0.499E-02    0.177E-02
DAV:   6    -0.594942048868E+03   -0.22308E-05   -0.33287E-05  3144   0.129E-02    0.979E-03
DAV:   7    -0.594942041356E+03    0.75116E-05   -0.65355E-06  2900   0.606E-03    0.141E-03
DAV:   8    -0.594942041612E+03   -0.25590E-06   -0.75558E-07  1792   0.213E-03
   1 F= -.59494204E+03 E0= -.59494204E+03  d E =-.196064E-11
```

```
  FREE ENERGIE OF THE ION-ELECTRON SYSTEM (eV)
  ---------------------------------------------------
  free  energy   TOTEN  =      -594.94204161 eV

  energy  without entropy=     -594.94204161  energy(sigma->0) =     -594.94204161
 POSITION                                       TOTAL-FORCE (eV/Angst)
 -----------------------------------------------------------------------------------
     -1.17189    -11.18322      3.37681         0.017433      0.027435     -0.158854
      3.13254    -11.18322      3.35681         0.013295      0.000054     -0.001762
      7.43696    -11.18322      3.35681         0.012821     -0.002433     -0.000713
      5.28475    -14.91096      3.35681         0.013183     -0.002493     -0.001139
      0.98032     -7.45548      3.35681         0.013660     -0.000963     -0.000734
      5.28475     -7.45548      3.35681         0.012860     -0.000110     -0.001765
      3.13254     -3.72774      3.35681         0.012344     -0.000960     -0.001129
     -1.17189    -11.18322      8.39203         0.013106     -0.000462     -0.007726
      3.13254    -11.18322      8.39203         0.013052     -0.001278      0.000261
      7.43696    -11.18322      8.39203         0.012550      0.000071      0.000430
      5.28475    -14.91096      8.39203         0.013233     -0.000007      0.000275
      0.98032     -7.45548      8.39203         0.013500     -0.000613      0.000411
      5.28475     -7.45548      8.39203         0.013035      0.000059      0.000223
      3.13254     -3.72774      8.39203         0.013040     -0.000798      0.000263
      5.96647    -17.78971      1.67841         0.028497     -0.016289      0.045459
      1.66205    -10.33423      1.67841        -0.010104      0.009967      0.003778
      5.96647    -10.33423      1.67841        -0.006703      0.011451     -0.000144
      3.81426    -14.06197      1.67841        -0.005793      0.011911      0.000258
     -0.49016     -6.60649      1.67841        -0.005908      0.011726     -0.000540
      3.81426     -6.60649      1.67841        -0.004372      0.010903      0.000366
      1.66205     -2.87875      1.67841        -0.006550      0.014305      0.004118
      5.96647    -17.78971      6.71362        -0.013429      0.025752      0.027117
      1.66205    -10.33423      6.71362        -0.005381      0.012094      0.000778
      5.96647    -10.33423      6.71362        -0.008210      0.009869      0.001052
      3.81426    -14.06197      6.71362        -0.005748      0.011480      0.000236
     -0.49016     -6.60649      6.71362        -0.006031      0.014732      0.000879
      3.81426     -6.60649      6.71362        -0.005475      0.011631     -0.000045
      1.66205     -2.87875      6.71362        -0.004820      0.010725      0.000728
     -0.49016     -8.30447      0.00000        -0.008261     -0.011740      0.000866
      3.81426     -8.30447      0.00000        -0.007256     -0.010698      0.000320
      8.11869     -8.30447      0.00000        -0.000082      0.003081      0.026607
      5.96647    -12.03221      0.00000        -0.007323     -0.011118      0.000025
      1.66205     -4.57673      0.00000        -0.006868     -0.008748      0.001044
      3.81426    -15.75995      0.00000        -0.004957     -0.012588      0.000878
      1.66205    -12.03221      0.00000        -0.008168     -0.009775      0.000806
     -0.49016     -8.30447      5.03522        -0.006265     -0.008263      0.003815
      3.81426     -8.30447      5.03522        -0.008105     -0.011343      0.000275
      8.11869     -8.30447      5.03522        -0.045498     -0.041401      0.049658
      5.96647    -12.03221      5.03522        -0.006742     -0.010696      0.000326
      1.66205     -4.57673      5.03522        -0.007310     -0.011155     -0.000237
      3.81426    -15.75995      5.03522        -0.007129     -0.011183     -0.000591
      1.66205    -12.03221      5.03522        -0.003119     -0.012130      0.004126
 -----------------------------------------------------------------------------------
    total drift:                               -0.000021      0.000035      0.000033
```

## Frequencies at the wave vectors that the supercell holds, in THz

(0.429, −0.286, 0.000): 0.96 1.51 1.65 2.45 4.00 4.15 6.43 6.56 7.48

(0.286, 0.143, 0.500): 1.21 1.81 2.17 2.67 3.78 3.89 5.78 6.84 7.12

(0.000, 0.000, 0.500): 1.94 1.95 1.95 2.73 3.92 3.92 5.89 6.95 6.95

Further known sources of error: the form of the fit or interpolation.
